# Thermodynamic integration for F1-1: Ca5Mg4H14S2

Its self-consistent runs, the preliminary ones and those for corrections included. Energies and band edges depend on the cutoff and k-points, and different programs and functionals share no zero
| Program | Functional | Cutoff (eV) | Cell | Å³/atom | k-points | Energy (eV) | Pressure (GPa) | Largest force (eV/Å) |
| --- | --- | --- | --- | --- | --- | --- | --- | --- |
| VASP | r2scan+rvv10 | 600 | Ca10Mg8H28S4 | 12.192 | 10 | −313.78490 | −0.100 | 0.0194 |
| VASP | r2scan+rvv10 | 600 | Ca20Mg16H56S8 | 12.664 | 6 | −623.18468 | −0.977 | 1.6049 |
| VASP | r2scan+rvv10 | 600 | Ca20Mg16H56S8 | 12.426 | 3 | −615.51151 | 0.594 | 2.3499 |
| VASP | r2scan+rvv10 | 600 | Ca20Mg16H56S8 | 16.712 | 3 | −578.99978 | −2.483 | 3.6730 |
| VASP | r2scan+rvv10 | 600 | Ca20Mg16H56S8 | 14.915 | 3 | −598.76957 | −2.573 | 2.5129 |
| VASP | r2scan+rvv10 | 600 | Ca20Mg16H56S8 | 13.022 | 6 | −612.39647 | −0.124 | 2.7995 |
| VASP | r2scan+rvv10 | 600 | Ca20Mg16H56S8 | 16.213 | 3 | −585.50593 | −1.572 | 4.4414 |
| VASP | r2scan+rvv10 | 600 | Ca20Mg16H56S8 | 16.354 | 3 | −586.71016 | −1.280 | 2.8832 |
| VASP | r2scan+rvv10 | 600 | Ca20Mg16H56S8 | 13.132 | 3 | −618.44564 | −1.809 | 2.5996 |
| VASP | r2scan+rvv10 | 600 | Ca20Mg16H56S8 | 16.611 | 6 | −574.72386 | −1.698 | 3.7172 |
| VASP | r2scan+rvv10 | 600 | Ca20Mg16H56S8 | 18.910 | 3 | −561.22993 | −1.336 | 4.0955 |
| VASP | r2scan+rvv10 | 600 | Ca20Mg16H56S8 | 18.096 | 3 | −571.47946 | −3.023 | 3.6521 |
| VASP | r2scan+rvv10 | 600 | Ca20Mg16H56S8 | 14.283 | 3 | −603.44194 | −3.420 | 2.7678 |
| VASP | r2scan+rvv10 | 600 | Ca20Mg16H56S8 | 12.337 | 6 | −621.37766 | 0.587 | 1.6291 |
